# Tests for magnetic moments: Sr4Cu8Si5Se3O24

The nominal charges in Sr4Cu8Si5Se3O24 are Sr +2, Cu +1, Si +4, Se +4 and O -2.

Our DFT code, spin-polarised r²SCAN, polymorph F1 (state F1-1), seeded moments: parallel (some lines and columns)
Crystal: 44 atoms, lattice volume = 655.532 Å³
Starting moments: Σ|m| = 44 μB on 44 of 44 sites
SCF iter   1: F=-100500.691351 eV  dr2=1.12e2  M=0.000 μB ∫|m|=5.672 μB
SCF iter   2: F=-100552.979493 eV  dr2=3.29e1  M=0.000 μB ∫|m|=4.289 μB
SCF iter  12: F=-100568.293121 eV  dr2=1.45e-4  M=0.000 μB ∫|m|=0.064 μB
SCF iter  22: F=-100568.293267 eV  dr2=5.77e-10  M=0.000 μB ∫|m|=0.000 μB
SCF converged after 22 iterations
Magnetization: 0.0000 μB (202.0000 up, 202.0000 down)
Absolute magnetization: 0.0001 μB (∫|ρ↑−ρ↓|, with the PAW one-centre terms)
E sigma→0 (E₀):  -100568.293267 eV

Our DFT code, spin-polarised r²SCAN, polymorph F1 (state F1-1), seeded moments: opposed 1 (some lines and columns)
Crystal: 44 atoms, lattice volume = 655.532 Å³
Starting moments: Σ|m| = 44 μB on 44 of 44 sites
SCF iter   1: F=-100500.021732 eV  dr2=1.11e2  M=0.000 μB ∫|m|=6.966 μB
SCF iter   2: F=-100552.338384 eV  dr2=3.28e1  M=0.000 μB ∫|m|=5.730 μB
SCF iter  12: F=-100568.293089 eV  dr2=1.79e-4  M=0.000 μB ∫|m|=0.058 μB
SCF iter  23: F=-100568.293267 eV  dr2=2.33e-10  M=0.000 μB ∫|m|=0.000 μB
SCF converged after 23 iterations
Magnetization: 0.0000 μB (202.0000 up, 202.0000 down)
Absolute magnetization: 0.0000 μB (∫|ρ↑−ρ↓|, with the PAW one-centre terms)
E sigma→0 (E₀):  -100568.293267 eV

Our DFT code, spin-polarised r²SCAN, polymorph F1 (state F1-1), seeded moments: opposed 2 (some lines and columns)
Crystal: 44 atoms, lattice volume = 655.532 Å³
Starting moments: Σ|m| = 44 μB on 44 of 44 sites
SCF iter   1: F=-100500.069729 eV  dr2=1.11e2  M=0.000 μB ∫|m|=6.507 μB
SCF iter   2: F=-100552.451275 eV  dr2=3.29e1  M=0.000 μB ∫|m|=5.342 μB
SCF iter  12: F=-100568.293081 eV  dr2=1.72e-4  M=0.000 μB ∫|m|=0.063 μB
SCF iter  23: F=-100568.293267 eV  dr2=1.87e-10  M=0.000 μB ∫|m|=0.000 μB
SCF converged after 23 iterations
Magnetization: 0.0000 μB (202.0000 up, 202.0000 down)
Absolute magnetization: 0.0000 μB (∫|ρ↑−ρ↓|, with the PAW one-centre terms)
E sigma→0 (E₀):  -100568.293267 eV

Our DFT code, spin-polarised r²SCAN, polymorph F2 (state F2-1), seeded moments: parallel (some lines and columns)
Crystal: 44 atoms, lattice volume = 609.546 Å³
Starting moments: Σ|m| = 44 μB on 44 of 44 sites
SCF iter   1: F=-100475.227706 eV  dr2=1.41e2  M=2.000 μB ∫|m|=6.449 μB
SCF iter   2: F=-100550.238189 eV  dr2=3.69e1  M=0.000 μB ∫|m|=4.271 μB
SCF iter  13: F=-100568.300611 eV  dr2=1.29e-4  M=0.000 μB ∫|m|=0.020 μB
SCF iter  24: F=-100568.300659 eV  dr2=4.53e-11  M=0.000 μB ∫|m|=0.000 μB
SCF converged after 24 iterations
Magnetization: 0.0000 μB (202.0000 up, 202.0000 down)
Absolute magnetization: 0.0000 μB (∫|ρ↑−ρ↓|, with the PAW one-centre terms)
E sigma→0 (E₀):  -100568.300659 eV

Our DFT code, spin-polarised r²SCAN, polymorph F2 (state F2-1), seeded moments: opposed 1 (some lines and columns)
Crystal: 44 atoms, lattice volume = 609.546 Å³
Starting moments: Σ|m| = 44 μB on 44 of 44 sites
SCF iter   1: F=-100481.567941 eV  dr2=1.34e2  M=0.000 μB ∫|m|=7.219 μB
SCF iter   2: F=-100548.971394 eV  dr2=3.79e1  M=0.000 μB ∫|m|=5.758 μB
SCF iter  12: F=-100568.300441 eV  dr2=2.93e-4  M=0.000 μB ∫|m|=0.054 μB
SCF iter  23: F=-100568.300659 eV  dr2=1.43e-10  M=0.000 μB ∫|m|=0.000 μB
SCF converged after 23 iterations
Magnetization: 0.0000 μB (202.0000 up, 202.0000 down)
Absolute magnetization: 0.0001 μB (∫|ρ↑−ρ↓|, with the PAW one-centre terms)
E sigma→0 (E₀):  -100568.300659 eV

Our DFT code, spin-polarised r²SCAN, polymorph F2 (state F2-1), seeded moments: opposed 2 (some lines and columns)
Crystal: 44 atoms, lattice volume = 609.546 Å³
Starting moments: Σ|m| = 44 μB on 44 of 44 sites
SCF iter   1: F=-100481.849314 eV  dr2=1.33e2  M=0.000 μB ∫|m|=7.218 μB
SCF iter   2: F=-100548.988568 eV  dr2=3.79e1  M=0.000 μB ∫|m|=5.728 μB
SCF iter  12: F=-100568.300432 eV  dr2=2.88e-4  M=0.000 μB ∫|m|=0.058 μB
SCF iter  23: F=-100568.300659 eV  dr2=1.01e-10  M=0.000 μB ∫|m|=0.000 μB
SCF converged after 23 iterations
Magnetization: 0.0000 μB (202.0000 up, 202.0000 down)
Absolute magnetization: 0.0001 μB (∫|ρ↑−ρ↓|, with the PAW one-centre terms)
E sigma→0 (E₀):  -100568.300659 eV

Our DFT code, spin-polarised r²SCAN, polymorph S11, seeded moments: parallel (some lines and columns)
Crystal: 44 atoms, lattice volume = 603.111 Å³
Starting moments: Σ|m| = 44 μB on 44 of 44 sites
SCF iter   1: F=-100496.028368 eV  dr2=1.18e2  M=0.000 μB ∫|m|=5.564 μB
SCF iter   2: F=-100551.133131 eV  dr2=3.57e1  M=0.000 μB ∫|m|=4.168 μB
SCF iter  12: F=-100568.334426 eV  dr2=1.62e-4  M=0.000 μB ∫|m|=0.048 μB
SCF iter  23: F=-100568.334539 eV  dr2=1.16e-10  M=0.000 μB ∫|m|=0.000 μB
SCF converged after 23 iterations
Magnetization: 0.0000 μB (202.0000 up, 202.0000 down)
Absolute magnetization: 0.0001 μB (∫|ρ↑−ρ↓|, with the PAW one-centre terms)
E sigma→0 (E₀):  -100568.334539 eV

Our DFT code, spin-polarised r²SCAN, polymorph S11, seeded moments: opposed 1 (some lines and columns)
Crystal: 44 atoms, lattice volume = 603.111 Å³
Starting moments: Σ|m| = 44 μB on 44 of 44 sites
SCF iter   1: F=-100495.284655 eV  dr2=1.17e2  M=0.000 μB ∫|m|=7.244 μB
SCF iter   2: F=-100550.515314 eV  dr2=3.55e1  M=0.000 μB ∫|m|=6.001 μB
SCF iter  12: F=-100568.334401 eV  dr2=2.50e-4  M=0.000 μB ∫|m|=0.043 μB
SCF iter  23: F=-100568.334539 eV  dr2=9.37e-11  M=0.000 μB ∫|m|=0.000 μB
SCF converged after 23 iterations
Magnetization: 0.0000 μB (202.0000 up, 202.0000 down)
Absolute magnetization: 0.0001 μB (∫|ρ↑−ρ↓|, with the PAW one-centre terms)
E sigma→0 (E₀):  -100568.334539 eV

Our DFT code, spin-polarised r²SCAN, polymorph S11, seeded moments: opposed 2 (some lines and columns)
Crystal: 44 atoms, lattice volume = 603.111 Å³
Starting moments: Σ|m| = 44 μB on 44 of 44 sites
SCF iter   1: F=-100495.522159 eV  dr2=1.17e2  M=0.000 μB ∫|m|=6.981 μB
SCF iter   2: F=-100550.606523 eV  dr2=3.56e1  M=0.000 μB ∫|m|=5.756 μB
SCF iter  12: F=-100568.334398 eV  dr2=2.41e-4  M=0.000 μB ∫|m|=0.048 μB
SCF iter  23: F=-100568.334539 eV  dr2=1.50e-10  M=0.000 μB ∫|m|=0.000 μB
SCF converged after 23 iterations
Magnetization: 0.0000 μB (202.0000 up, 202.0000 down)
Absolute magnetization: 0.0001 μB (∫|ρ↑−ρ↓|, with the PAW one-centre terms)
E sigma→0 (E₀):  -100568.334539 eV

Our DFT code, spin-polarised r²SCAN, polymorph S6, seeded moments: parallel (some lines and columns)
Crystal: 44 atoms, lattice volume = 613.063 Å³
Starting moments: Σ|m| = 44 μB on 44 of 44 sites
SCF iter   1: F=-100495.913759 eV  dr2=1.18e2  M=0.000 μB ∫|m|=5.611 μB
SCF iter   2: F=-100551.285581 eV  dr2=3.55e1  M=0.000 μB ∫|m|=4.205 μB
SCF iter  12: F=-100568.401784 eV  dr2=1.20e-4  M=0.000 μB ∫|m|=0.051 μB
SCF iter  23: F=-100568.401891 eV  dr2=6.82e-11  M=0.000 μB ∫|m|=0.000 μB
SCF converged after 23 iterations
Magnetization: 0.0000 μB (202.0000 up, 202.0000 down)
Absolute magnetization: 0.0001 μB (∫|ρ↑−ρ↓|, with the PAW one-centre terms)
E sigma→0 (E₀):  -100568.401891 eV

Our DFT code, spin-polarised r²SCAN, polymorph S6, seeded moments: opposed 1 (some lines and columns)
Crystal: 44 atoms, lattice volume = 613.063 Å³
Starting moments: Σ|m| = 44 μB on 44 of 44 sites
SCF iter   1: F=-100495.121011 eV  dr2=1.17e2  M=0.000 μB ∫|m|=7.283 μB
SCF iter   2: F=-100550.668941 eV  dr2=3.54e1  M=0.000 μB ∫|m|=6.026 μB
SCF iter  12: F=-100568.401762 eV  dr2=1.80e-4  M=0.000 μB ∫|m|=0.046 μB
SCF iter  23: F=-100568.401891 eV  dr2=7.96e-11  M=0.000 μB ∫|m|=0.000 μB
SCF converged after 23 iterations
Magnetization: 0.0000 μB (202.0000 up, 202.0000 down)
Absolute magnetization: 0.0001 μB (∫|ρ↑−ρ↓|, with the PAW one-centre terms)
E sigma→0 (E₀):  -100568.401891 eV

Our DFT code, spin-polarised r²SCAN, polymorph S6, seeded moments: opposed 2 (some lines and columns)
Crystal: 44 atoms, lattice volume = 613.063 Å³
Starting moments: Σ|m| = 44 μB on 44 of 44 sites
SCF iter   1: F=-100495.188465 eV  dr2=1.17e2  M=0.000 μB ∫|m|=7.042 μB
SCF iter   2: F=-100550.707595 eV  dr2=3.55e1  M=0.000 μB ∫|m|=5.767 μB
SCF iter  12: F=-100568.401775 eV  dr2=1.58e-4  M=0.000 μB ∫|m|=0.046 μB
SCF iter  23: F=-100568.401891 eV  dr2=7.83e-11  M=0.000 μB ∫|m|=0.000 μB
SCF converged after 23 iterations
Magnetization: 0.0000 μB (202.0000 up, 202.0000 down)
Absolute magnetization: 0.0001 μB (∫|ρ↑−ρ↓|, with the PAW one-centre terms)
E sigma→0 (E₀):  -100568.401891 eV

Our DFT code, spin-polarised r²SCAN, polymorph F3 (state F3-1), seeded moments: parallel (some lines and columns)
Crystal: 44 atoms, lattice volume = 644.589 Å³
Starting moments: Σ|m| = 44 μB on 44 of 44 sites
SCF iter   1: F=-100492.502053 eV  dr2=1.20e2  M=0.882 μB ∫|m|=5.775 μB
SCF iter   2: F=-100544.504173 eV  dr2=4.82e1  M=0.000 μB ∫|m|=4.270 μB
SCF iter  12: F=-100568.354505 eV  dr2=1.98e-4  M=0.000 μB ∫|m|=0.098 μB
SCF iter  23: F=-100568.354776 eV  dr2=2.90e-10  M=0.000 μB ∫|m|=0.000 μB
SCF converged after 23 iterations
Magnetization: 0.0000 μB (202.0000 up, 202.0000 down)
Absolute magnetization: 0.0001 μB (∫|ρ↑−ρ↓|, with the PAW one-centre terms)
E sigma→0 (E₀):  -100568.354776 eV

Our DFT code, spin-polarised r²SCAN, polymorph F3 (state F3-1), seeded moments: opposed 1 (some lines and columns)
Crystal: 44 atoms, lattice volume = 644.589 Å³
Starting moments: Σ|m| = 44 μB on 44 of 44 sites
SCF iter   1: F=-100498.603204 eV  dr2=1.13e2  M=0.000 μB ∫|m|=7.326 μB
SCF iter   2: F=-100551.039447 eV  dr2=3.48e1  M=0.000 μB ∫|m|=6.104 μB
SCF iter  13: F=-100568.354710 eV  dr2=1.48e-4  M=0.000 μB ∫|m|=0.028 μB
SCF iter  24: F=-100568.354776 eV  dr2=3.18e-11  M=0.000 μB ∫|m|=0.000 μB
SCF converged after 24 iterations
Magnetization: 0.0000 μB (202.0000 up, 202.0000 down)
Absolute magnetization: 0.0001 μB (∫|ρ↑−ρ↓|, with the PAW one-centre terms)
E sigma→0 (E₀):  -100568.354776 eV

Our DFT code, spin-polarised r²SCAN, polymorph F3 (state F3-1), seeded moments: opposed 2 (some lines and columns)
Crystal: 44 atoms, lattice volume = 644.589 Å³
Starting moments: Σ|m| = 44 μB on 44 of 44 sites
SCF iter   1: F=-100498.511851 eV  dr2=1.13e2  M=0.000 μB ∫|m|=7.119 μB
SCF iter   2: F=-100551.071629 eV  dr2=3.49e1  M=0.000 μB ∫|m|=5.825 μB
SCF iter  13: F=-100568.354719 eV  dr2=1.36e-4  M=0.000 μB ∫|m|=0.024 μB
SCF iter  24: F=-100568.354776 eV  dr2=2.81e-11  M=0.000 μB ∫|m|=0.000 μB
SCF converged after 24 iterations
Magnetization: 0.0000 μB (202.0000 up, 202.0000 down)
Absolute magnetization: 0.0001 μB (∫|ρ↑−ρ↓|, with the PAW one-centre terms)
E sigma→0 (E₀):  -100568.354776 eV

Our DFT code, spin-polarised r²SCAN, polymorph S41, seeded moments: parallel (some lines and columns)
Crystal: 44 atoms, lattice volume = 647.011 Å³
Starting moments: Σ|m| = 44 μB on 44 of 44 sites
SCF iter   1: F=-100500.023822 eV  dr2=1.12e2  M=0.035 μB ∫|m|=5.584 μB
SCF iter   2: F=-100553.037270 eV  dr2=3.22e1  M=0.000 μB ∫|m|=4.227 μB
SCF iter  12: F=-100568.043434 eV  dr2=1.03e-4  M=0.000 μB ∫|m|=0.061 μB
SCF iter  23: F=-100568.043559 eV  dr2=8.06e-11  M=0.000 μB ∫|m|=0.000 μB
SCF converged after 23 iterations
Magnetization: 0.0000 μB (202.0000 up, 202.0000 down)
Absolute magnetization: 0.0001 μB (∫|ρ↑−ρ↓|, with the PAW one-centre terms)
E sigma→0 (E₀):  -100568.043559 eV

Our DFT code, spin-polarised r²SCAN, polymorph S41, seeded moments: opposed 1 (some lines and columns)
Crystal: 44 atoms, lattice volume = 647.011 Å³
Starting moments: Σ|m| = 44 μB on 44 of 44 sites
SCF iter   1: F=-100499.574824 eV  dr2=1.11e2  M=0.000 μB ∫|m|=7.125 μB
SCF iter   2: F=-100552.416012 eV  dr2=3.21e1  M=0.000 μB ∫|m|=5.907 μB
SCF iter  12: F=-100568.043421 eV  dr2=1.23e-4  M=0.000 μB ∫|m|=0.056 μB
SCF iter  23: F=-100568.043559 eV  dr2=6.48e-11  M=0.000 μB ∫|m|=0.000 μB
SCF converged after 23 iterations
Magnetization: 0.0000 μB (202.0000 up, 202.0000 down)
Absolute magnetization: 0.0001 μB (∫|ρ↑−ρ↓|, with the PAW one-centre terms)
E sigma→0 (E₀):  -100568.043559 eV

Our DFT code, spin-polarised r²SCAN, polymorph S41, seeded moments: opposed 2 (some lines and columns)
Crystal: 44 atoms, lattice volume = 647.011 Å³
Starting moments: Σ|m| = 44 μB on 44 of 44 sites
SCF iter   1: F=-100499.827729 eV  dr2=1.11e2  M=0.000 μB ∫|m|=6.594 μB
SCF iter   2: F=-100552.483501 eV  dr2=3.21e1  M=0.000 μB ∫|m|=5.420 μB
SCF iter  12: F=-100568.043413 eV  dr2=1.27e-4  M=0.000 μB ∫|m|=0.056 μB
SCF iter  23: F=-100568.043559 eV  dr2=6.95e-11  M=0.000 μB ∫|m|=0.000 μB
SCF converged after 23 iterations
Magnetization: 0.0000 μB (202.0000 up, 202.0000 down)
Absolute magnetization: 0.0001 μB (∫|ρ↑−ρ↓|, with the PAW one-centre terms)
E sigma→0 (E₀):  -100568.043559 eV

Our DFT code, spin-polarised r²SCAN, polymorph S7, seeded moments: parallel (some lines and columns)
Crystal: 44 atoms, lattice volume = 641.954 Å³
Starting moments: Σ|m| = 44 μB on 44 of 44 sites
SCF iter   1: F=-100477.817502 eV  dr2=1.34e2  M=2.582 μB ∫|m|=6.628 μB
SCF iter   2: F=-100553.721177 eV  dr2=3.13e1  M=0.000 μB ∫|m|=4.307 μB
SCF iter  12: F=-100568.236018 eV  dr2=1.78e-4  M=0.000 μB ∫|m|=0.046 μB
SCF iter  23: F=-100568.236143 eV  dr2=3.24e-10  M=0.000 μB ∫|m|=0.000 μB
SCF converged after 23 iterations
Magnetization: 0.0000 μB (202.0000 up, 202.0000 down)
Absolute magnetization: 0.0001 μB (∫|ρ↑−ρ↓|, with the PAW one-centre terms)
E sigma→0 (E₀):  -100568.236143 eV

Our DFT code, spin-polarised r²SCAN, polymorph S7, seeded moments: opposed 1 (some lines and columns)
Crystal: 44 atoms, lattice volume = 641.954 Å³
Starting moments: Σ|m| = 44 μB on 44 of 44 sites
SCF iter   1: F=-100481.367149 eV  dr2=1.29e2  M=0.464 μB ∫|m|=7.628 μB
SCF iter   2: F=-100542.639934 eV  dr2=5.03e1  M=0.000 μB ∫|m|=5.982 μB
SCF iter  13: F=-100568.236033 eV  dr2=1.71e-4  M=0.000 μB ∫|m|=0.044 μB
SCF iter  24: F=-100568.236143 eV  dr2=5.30e-10  M=0.000 μB ∫|m|=0.000 μB
SCF converged after 24 iterations
Magnetization: 0.0000 μB (202.0000 up, 202.0000 down)
Absolute magnetization: 0.0001 μB (∫|ρ↑−ρ↓|, with the PAW one-centre terms)
E sigma→0 (E₀):  -100568.236143 eV

Our DFT code, spin-polarised r²SCAN, polymorph S7, seeded moments: opposed 2 (some lines and columns)
Crystal: 44 atoms, lattice volume = 641.954 Å³
Starting moments: Σ|m| = 44 μB on 44 of 44 sites
SCF iter   1: F=-100480.770046 eV  dr2=1.31e2  M=-0.472 μB ∫|m|=7.815 μB
SCF iter   2: F=-100552.860444 eV  dr2=3.17e1  M=0.000 μB ∫|m|=5.902 μB
SCF iter  12: F=-100568.235964 eV  dr2=2.01e-4  M=0.000 μB ∫|m|=0.055 μB
SCF iter  23: F=-100568.236143 eV  dr2=2.74e-10  M=0.000 μB ∫|m|=0.000 μB
SCF converged after 23 iterations
Magnetization: 0.0000 μB (202.0000 up, 202.0000 down)
Absolute magnetization: 0.0001 μB (∫|ρ↑−ρ↓|, with the PAW one-centre terms)
E sigma→0 (E₀):  -100568.236143 eV

Our DFT code, spin-polarised r²SCAN, polymorph S8, seeded moments: parallel (some lines and columns)
Crystal: 44 atoms, lattice volume = 610.544 Å³
Starting moments: Σ|m| = 44 μB on 44 of 44 sites
SCF iter   1: F=-100497.482076 eV  dr2=1.16e2  M=0.000 μB ∫|m|=5.574 μB
SCF iter   2: F=-100551.523288 eV  dr2=3.52e1  M=0.000 μB ∫|m|=4.179 μB
SCF iter  12: F=-100568.315372 eV  dr2=1.60e-4  M=0.000 μB ∫|m|=0.054 μB
SCF iter  23: F=-100568.315489 eV  dr2=3.39e-11  M=0.000 μB ∫|m|=0.000 μB
SCF converged after 23 iterations
Magnetization: 0.0000 μB (202.0000 up, 202.0000 down)
Absolute magnetization: 0.0000 μB (∫|ρ↑−ρ↓|, with the PAW one-centre terms)
E sigma→0 (E₀):  -100568.315489 eV

Our DFT code, spin-polarised r²SCAN, polymorph S8, seeded moments: opposed 1 (some lines and columns)
Crystal: 44 atoms, lattice volume = 610.544 Å³
Starting moments: Σ|m| = 44 μB on 44 of 44 sites
SCF iter   1: F=-100496.832921 eV  dr2=1.15e2  M=0.000 μB ∫|m|=7.232 μB
SCF iter   2: F=-100550.899646 eV  dr2=3.51e1  M=0.000 μB ∫|m|=6.000 μB
SCF iter  12: F=-100568.315331 eV  dr2=2.15e-4  M=0.000 μB ∫|m|=0.054 μB
SCF iter  23: F=-100568.315489 eV  dr2=7.47e-11  M=0.000 μB ∫|m|=0.000 μB
SCF converged after 23 iterations
Magnetization: 0.0000 μB (202.0000 up, 202.0000 down)
Absolute magnetization: 0.0000 μB (∫|ρ↑−ρ↓|, with the PAW one-centre terms)
E sigma→0 (E₀):  -100568.315489 eV

Our DFT code, spin-polarised r²SCAN, polymorph S8, seeded moments: opposed 2 (some lines and columns)
Crystal: 44 atoms, lattice volume = 610.544 Å³
Starting moments: Σ|m| = 44 μB on 44 of 44 sites
SCF iter   1: F=-100496.663995 eV  dr2=1.15e2  M=0.000 μB ∫|m|=7.009 μB
SCF iter   2: F=-100550.940534 eV  dr2=3.51e1  M=0.000 μB ∫|m|=5.719 μB
SCF iter  12: F=-100568.315326 eV  dr2=2.02e-4  M=0.000 μB ∫|m|=0.058 μB
SCF iter  23: F=-100568.315489 eV  dr2=6.68e-11  M=0.000 μB ∫|m|=0.000 μB
SCF converged after 23 iterations
Magnetization: 0.0000 μB (202.0000 up, 202.0000 down)
Absolute magnetization: 0.0000 μB (∫|ρ↑−ρ↓|, with the PAW one-centre terms)
E sigma→0 (E₀):  -100568.315489 eV
